# Excerpts of the magnetic runs: CsRbTlCoCl6 (part 3 of 3)

These runs are our DFT code's, and start from VASP's structure. Unless another functional is named they are based on r²SCAN, with a Hubbard U where the polymorph has one.

The nominal charges in CsRbTlCoCl6 are Cs +1, Rb +1, Tl +1, Co +3 and Cl -1.


Our DFT code, HSE06, polymorph S465, the lowest order, run in supercell 100/010/002
Crystal: 80 atoms, lattice volume = 2461.303 Å³
Magnetization: 0.0000 μB (360.0000 up, 360.0000 down)
Absolute magnetization: 24.1359 μB (∫|ρ↑−ρ↓|, with the PAW one-centre terms)
E sigma→0 (E₀):  -256102.908637 eV

Our DFT code, HSE06, polymorph S465, a rival (uudu in 100/010/001), run in supercell 100/010/002
Crystal: 80 atoms, lattice volume = 2461.303 Å³
Magnetization: 12.0000 μB (366.0000 up, 354.0000 down)
Absolute magnetization: 24.1572 μB (∫|ρ↑−ρ↓|, with the PAW one-centre terms)
E sigma→0 (E₀):  -256102.905178 eV

That rival above the lowest order, polymorph S465. It is the closest among the orders that fit one supercell with the lowest, kept their moments before the hybrid and differ from it in the fitted pairs' alignments. The hybrid's difference is rounded to a hundredth of a meV
functional  meV a primitive cell
r²SCAN+U    0.963
HSE06       1.730
other orders that lie below that rival in r²SCAN+U and weren't run in HSE06: 10, the nearest within 0.023 meV of the lowest

Classical Monte Carlo on the fitted couplings, without anisotropy, polymorph S465. Those that aren't determined keep the damped fit's own values. The order parameter m is the root of the spins' share in their strongest wavevector, and the other columns are the largest cell's. χ is from the net moment's mean square with nothing subtracted, so in a cell with a net moment it grows with the cell
T (K)  m, 384 spins  m, 1440 spins  m, 3584 spins  C (k_B a spin)  χ (μB/T a spin)  net moment / saturation  wavevector
0.267  0.468         0.472          0.290          1.17            1.03             0.006                    0.5 0.375 0.5
0.354  0.320         0.218          0.146          0.79            1.11             0.008                    0.5 0.375 0.375
0.469  0.292         0.165          0.110          0.54            0.781            0.007                    0.5 0.375 0.375
0.623  0.253         0.144          0.099          0.43            0.943            0.009                    0.5 0.5 0.25

Peaks in that Monte Carlo, polymorph S465
spins  peak of m's variance (K)  maximum of smoothed C (K)  its height (k_B a spin)
384    0.27                      0.267                      1.21
1440   0.3                       0.286                      1.01
3584   0.3                       0.267 (the coldest run)    1.06
peak of m's variance for 8 sets of couplings drawn from the fit's errors, each cooled through half as many temperatures, 384 spins (K): 0.32, 0.44, 0.42, 1.11, 0.78, 0.33, 0.35, 0.42
their standard deviation (K): 0.28
m at the lowest temperature (0.267 K), from the smallest cell to the largest: 0.468, 0.472, 0.290
the largest cell's strongest wavevector at the 2 temperatures below the peak: 0.5 0.375 0.5 at 2
its highest m there: 0.290, too low to establish an order with one wavevector

The lowest order after its own relaxation in r²SCAN+U+D4, polymorph S465. A supercell has its own k-mesh, so this energy doesn't compare with the primitive cell's
state         atoms  volume (Å³ an atom)  space group  E (eV)         gap (eV)  moments (μB)
lowest order  80     30.762               P1           -256564.71861  1.817     Co +2.71,-2.64,-2.72,+2.71,-2.71,+2.64,+2.72,-2.71



Our DFT code, the lowest of the runs with spin–orbit coupling, polymorph S465. Fully relativistic potentials give this energy a zero of its own.
  R²SCAN+U gives a shell that isn't half full too little orbital moment, in an f shell by several times, so its orbital and total
  moments here are unreliable
Magnetization: |M| = 0.0000 μB,  M = (+0.0000, +0.0000, +0.0000) μB
E sigma→0 (E₀):  -256132.251155 eV
--- Hubbard shell moments (per corrected site; Tr N in electrons; μ in μ_B) ---
  shell 0 (Co): Tr N=7.2174  μ_S=(-0.0000, +2.7601, +0.0001)  μ_L=(-0.0008, +0.0979, -0.0008)  μ=(-0.0008, +2.8579, -0.0007)
  shell 1 (Co): Tr N=7.2377  μ_S=(+0.0000, -2.7323, +0.0000)  μ_L=(+0.0022, -0.0961, +0.0001)  μ=(+0.0023, -2.8284, +0.0001)
  shell 2 (Co): Tr N=7.2305  μ_S=(-0.0000, -2.7494, -0.0001)  μ_L=(-0.0030, -0.0957, -0.0015)  μ=(-0.0031, -2.8450, -0.0015)
  shell 3 (Co): Tr N=7.2230  μ_S=(-0.0001, +2.7543, -0.0001)  μ_L=(+0.0001, +0.0989, -0.0005)  μ=(+0.0000, +2.8532, -0.0006)
  shell 4 (Co): Tr N=7.2174  μ_S=(+0.0000, -2.7601, -0.0001)  μ_L=(+0.0008, -0.0979, +0.0008)  μ=(+0.0008, -2.8579, +0.0007)
  (the other shells' lines are left out)

Our DFT code, high-frequency dielectric tensor by linear response in HSE06, polymorph S465, and the hybrid's share of exact exchange
  2.866   -0.009    0.020
 -0.009    2.855    0.003
  0.020    0.003    2.949
3 / trace = 3 / 8.670 = 0.346
Our DFT code warned that the k-mesh looks too coarse for this response.

On the structure relaxed in r2SCAN+EpsX+D4, polymorph S465 (80 atoms, P1, 30.357 Å³ an atom). The gaps are between the points of a coarse k-mesh, and so are upper limits
method and order                E (eV)         gap (eV)  net moment (μB)  moments (μB)
r2SCAN+EpsX+D4, lowest order    -256518.3189   4.329     0.0              Co +2.74,-2.67,-2.75,+2.74,-2.74,+2.67,+2.75,-2.74
r2SCAN+EpsX+D4, parallel spins  -256518.30159  4.174     24.0             Co +2.74,+2.67,+2.75,+2.74,+2.74,+2.67,+2.75,+2.74
HSE06+D4, lowest order          -256115.97046  2.697     0.0              Co +2.67,-2.59,-2.67,+2.67,-2.67,+2.59,+2.67,-2.67

The lowest order's own cell after that relaxation, and its moments over 0.3 μB, polymorph S465
a =   7.2869  -0.0218   0.0036  (Å; length 7.287)
b =   0.1310  13.0638  -0.0649  (Å; length 13.065)
c =   1.1357  -4.7068  25.5348  (Å; length 25.990)
element  fractional position   moment (μB)
Co       0.0112 0.7971 0.3748  +2.74
Co       0.5827 0.2776 0.2580  -2.67
Co       0.0127 0.7670 0.2517  -2.75
Co       0.9899 0.7231 0.1288  +2.74
Co       0.0112 0.2971 0.8748  -2.74
Co       0.5827 0.7776 0.7580  +2.67
Co       0.0127 0.2670 0.7517  +2.75
Co       0.9899 0.2231 0.6288  -2.74

Starting structure, polymorph S486, as r²SCAN+rVV10 relaxed it
atoms  volume (Å³ an atom)
40     30.108

Our DFT code, linear response in r²SCAN+U, polymorph S486, in a first state, with U in = Co 4.0 eV, cell repeated 1×1×1
Crystal: 40 atoms, lattice volume = 1204.332 Å³
Co (atom 24 and its equivalents): n₀ = 7.2423, χ₀ = -0.0758 eV⁻¹, χ = -0.0587 eV⁻¹, U = 3.857 eV
Co (atom 25 and its equivalents): n₀ = 7.2618, χ₀ = -0.0855 eV⁻¹, χ = -0.0640 eV⁻¹, U = 3.922 eV
Co (atom 26 and its equivalents): n₀ = 7.2522, χ₀ = -0.0817 eV⁻¹, χ = -0.0621 eV⁻¹, U = 3.856 eV
Co (atom 27 and its equivalents): n₀ = 7.2602, χ₀ = -0.0839 eV⁻¹, χ = -0.0631 eV⁻¹, U = 3.920 eV

Our DFT code, linear response in r²SCAN+U, polymorph S486, in the lowest state of the search below, with U in = Co 3.89 eV, cell repeated 1×1×1
Crystal: 40 atoms, lattice volume = 1204.332 Å³
Co (atom 24 and its equivalents): n₀ = 7.2471, χ₀ = -0.0780 eV⁻¹, χ = -0.0588 eV⁻¹, U = 4.187 eV
Co (atom 25 and its equivalents): n₀ = 7.2470, χ₀ = -0.0791 eV⁻¹, χ = -0.0594 eV⁻¹, U = 4.187 eV
Co (atom 26 and its equivalents): n₀ = 7.2552, χ₀ = -0.0829 eV⁻¹, χ = -0.0617 eV⁻¹, U = 4.151 eV
Co (atom 27 and its equivalents): n₀ = 7.2632, χ₀ = -0.0851 eV⁻¹, χ = -0.0626 eV⁻¹, U = 4.222 eV



Occupation-matrix control in r²SCAN+U, polymorph S486, Co with 7 electrons: 12 of 12 starts converged (the shell has 10 high-spin fillings), and the lowest 10 are listed
start                            above lowest (eV an ion)  gap (eV)  moments (μB)
↑ z2 xz yz x2-y2 xy, ↓ yz xy     0.0000                    1.20      Co |m| 2.60 to 2.69
↑ z2 xz yz x2-y2 xy, ↓ xz x2-y2  0.0008                    1.20      Co |m| 2.60 to 2.69
↑ z2 xz yz x2-y2 xy, ↓ z2 xz     0.0008                    1.20      Co |m| 2.60 to 2.69
↑ z2 xz yz x2-y2 xy, ↓ x2-y2 xy  0.0022                    1.20      Co |m| 2.60 to 2.69
↑ z2 xz yz x2-y2 xy, ↓ z2 xy     0.4785                    0.93      Co |m| 2.64 to 2.73
↑ z2 xz yz x2-y2 xy, ↓ yz x2-y2  0.4819                    0.92      Co |m| 2.64 to 2.73
↑ z2 xz yz x2-y2 xy, ↓ z2 yz     0.4819                    0.91      Co |m| 2.64 to 2.73
↑ z2 xz yz x2-y2 xy, ↓ xz yz     0.5658                    1.14      Co |m| 2.65 to 2.68
↑ z2 xz yz x2-y2 xy, ↓ xz xy     0.5678                    1.16      Co |m| 2.66 to 2.68
↑ z2 xz yz x2-y2 xy, ↓ z2 x2-y2  0.6684                    1.06      Co |m| 2.60 to 2.78

The routes to the ground state at that U, polymorph S486. Each is named for its start, which the run is free to leave. The fillings tried have the nominal charge's count of electrons, or one within an electron of it. Where none of them beat the state that the search began with, an element's lowest filling is that state's
route                          E (eV)         gap (eV)  moments (μB)
lowest of all                  -128279.78322  1.197     Co +2.69,+2.67,-2.61,+2.60
each element's lowest filling  -128279.77848  1.196     Co +2.69,+2.67,+2.61,+2.60
Our code's search              -128279.78322  1.197     Co +2.69,+2.67,-2.61,+2.60
U-ramping                      not converged            none

Unlike fillings after relaxation of the cell and atoms in r²SCAN+U+D4, polymorph S486. The spin orders are calculated on filling 1
state      atoms  volume (Å³ an atom)  space group  E (eV)         gap (eV)  moments (μB)
filling 1  40     31.219               P1           -128282.5925   1.321     Co +2.71,+2.69,+2.64,+2.63
filling 2  40     31.207               P1           -128282.59036  1.246     Co +2.71,+2.70,+2.64,+2.63
filling 3  40     30.879               P1           -128279.7063   1.273     Co +0.94,+0.94,+0.94,+2.63

The same in HSE06+D4, polymorph S486
state      E (eV)         gap (eV)  moments (μB)
filling 1  -128058.12456  1.894     Co +2.68,+2.67,+2.61,+2.60
filling 3  -128055.10619  1.679     Co +0.91,+0.90,+0.91,+2.60

The primitive cell to which the supercells and wavevectors below refer, and its spins, polymorph S486
a =   7.3239   0.0100  -0.0346  (Å; length 7.324)
b =   3.5913   6.4610  -0.0024  (Å; length 7.392)
c =   0.0446   3.6272  26.4179  (Å; length 26.666)
element  fractional position   moment (μB)
Co       0.7421 0.5226 0.2363  +2.71
Co       0.7112 0.5928 0.1173  +2.69
Co       0.1936 0.4450 0.7126  +2.64
Co       0.1834 0.7332 0.5807  +2.63

Collinear spin orders in r²SCAN+U, polymorph S486: the lowest 14 of 35, each against parallel spins in its own supercell (rows of the matrix on the primitive cell)
supercell    spins     above parallel (meV a primitive cell)  gap (eV)
200/010/001  uuuddddu  -4.490                                 1.44
200/010/001  uududdud  -4.484                                 1.44
101/011/002  uuuddddu  -4.480                                 1.44
110/020/001  uududdud  -4.471                                 1.44
110/020/001  uuuddddu  -4.455                                 1.44
101/011/002  uududdud  -4.445                                 1.44
100/020/001  uuuddddu  -4.370                                 1.44
100/011/002  uuuddddu  -4.357                                 1.44
100/020/001  uududdud  -4.352                                 1.44
100/010/001  uudu      -4.173                                 1.32
100/010/001  uuud      -4.134                                 1.32
200/010/001  udduduud  -3.603                                 1.44
200/010/001  ududdudu  -3.583                                 1.44
101/011/002  udduduud  -3.572                                 1.45

The order that is called the lowest from here on, polymorph S486
uuuddddu in 101/011/002
It lies 0.010 meV a primitive cell above uuuddddu in 200/010/001, and is taken because a near-tie goes to the earlier supercell in a fixed list, and to parallel spins.

Heisenberg fit, E = −Σ J s·s′ over pairs of unit spins within 12.0 Å, polymorph S486: 35 orders, rms energy 2.995 meV, rms miss of an order that is left out 0.110 meV
pair   distance (Å)  pairs a cell  J (meV)         error (meV)
Co–Co  3.14–3.14     1             0.429           0.019
Co–Co  3.87–3.87     1             -2.036          0.019
Co–Co  6.70–6.70     1             0.006           0.019
Co–Co  7.32–7.39     9             -0.022          0.003
Co–Co  7.45–7.45     4             -0.013          0.005
Co–Co  7.75–7.75     1             not determined
Co–Co  7.94–8.00     3             -0.007          0.007
Co–Co  8.06–8.09     3             -0.004          0.007
Co–Co  9.00–9.00     1             not determined
Co–Co  9.10–9.10     1             not determined
Co–Co  9.71–9.71     1             not determined
Co–Co  9.88–9.88     1             not determined
Co–Co  10.05–10.05   1             not determined
Co–Co  10.27–10.27   1             not determined
Co–Co  11.38–11.44   2             not determined
Co–Co  11.70–11.78   2             not determined

Our DFT code, HSE06, polymorph S486, the lowest order, run in supercell 101/011/002
Crystal: 80 atoms, lattice volume = 2497.511 Å³
Magnetization: 0.0000 μB (360.0000 up, 360.0000 down)
Absolute magnetization: 24.3113 μB (∫|ρ↑−ρ↓|, with the PAW one-centre terms)
E sigma→0 (E₀):  -256103.354545 eV

Our DFT code, HSE06, polymorph S486, a rival (uududdud in 101/011/002), run in supercell 101/011/002
Crystal: 80 atoms, lattice volume = 2497.511 Å³
Magnetization: 0.0000 μB (360.0000 up, 360.0000 down)
Absolute magnetization: 24.3129 μB (∫|ρ↑−ρ↓|, with the PAW one-centre terms)
E sigma→0 (E₀):  -256103.354483 eV

That rival above the lowest order, polymorph S486. It is the closest among the orders that fit one supercell with the lowest, kept their moments before the hybrid and differ from it in the fitted pairs' alignments. The hybrid's difference is rounded to a hundredth of a meV
functional  meV a primitive cell
r²SCAN+U    0.035
HSE06       0.030
other orders that lie below that rival in r²SCAN+U and weren't run in HSE06: 4, the nearest within 0.003 meV of the lowest

Classical Monte Carlo on the fitted couplings, without anisotropy, polymorph S486. Those that aren't determined keep the damped fit's own values. The order parameter m is the root of the spins' share in their strongest wavevector, and the other columns are the largest cell's. χ is from the net moment's mean square with nothing subtracted, so in a cell with a net moment it grows with the cell
T (K)  m, 512 spins  m, 1152 spins  m, 4096 spins  C (k_B a spin)  χ (μB/T a spin)  net moment / saturation  wavevector
0.169  0.396         0.415          0.247          1.09            0.868            0.004                    0.438 0.562 0.75
0.224  0.331         0.300          0.174          1.21            0.945            0.005                    0.438 0.562 0.5
0.298  0.297         0.223          0.131          1.03            0.857            0.006                    0.438 0.562 0.25
0.395  0.256         0.184          0.109          0.57            1.03             0.007                    0.375 0.562 0.5

Peaks in that Monte Carlo, polymorph S486
spins  peak of m's variance (K)  maximum of smoothed C (K)  its height (k_B a spin)
512    0.17                      0.195                      1.04
1152   0.21                      0.195                      1.20
4096   0.18                      0.224                      1.06
peak of m's variance for 8 sets of couplings drawn from the fit's errors, each cooled through half as many temperatures, 512 spins (K): 0.35, 0.37, 0.46, 0.36, 0.39, 0.29, 0.35, 0.23
their standard deviation (K): 0.07
m at the lowest temperature (0.169 K), from the smallest cell to the largest: 0.396, 0.415, 0.247
the largest cell's strongest wavevector at the 1 temperatures below the peak: 0.438 0.562 0.75 at 1
its highest m there: 0.247, too low to establish an order with one wavevector

The lowest order after its own relaxation in r²SCAN+U+D4, polymorph S486. A supercell has its own k-mesh, so this energy doesn't compare with the primitive cell's
state         atoms  volume (Å³ an atom)  space group  E (eV)         gap (eV)  moments (μB)
lowest order  80     31.219               P1           -256565.17357  1.431     Co +2.71,+2.69,+2.64,-2.63,-2.71,-2.69,-2.64,+2.63



Our DFT code, the lowest of the runs with spin–orbit coupling, polymorph S486. Fully relativistic potentials give this energy a zero of its own.
  R²SCAN+U gives a shell that isn't half full too little orbital moment, in an f shell by several times, so its orbital and total
  moments here are unreliable
Magnetization: |M| = 0.0000 μB,  M = (+0.0000, +0.0000, -0.0000) μB
E sigma→0 (E₀):  -256132.700971 eV
--- Hubbard shell moments (per corrected site; Tr N in electrons; μ in μ_B) ---
  shell 0 (Co): Tr N=7.2349  μ_S=(+1.9408, +1.9408, +0.0000)  μ_L=(+0.0663, +0.0685, +0.0003)  μ=(+2.0072, +2.0094, +0.0003)
  shell 1 (Co): Tr N=7.2326  μ_S=(+1.9400, +1.9399, +0.0000)  μ_L=(+0.0706, +0.0699, -0.0002)  μ=(+2.0106, +2.0099, -0.0002)
  shell 2 (Co): Tr N=7.2399  μ_S=(+1.9299, +1.9299, +0.0000)  μ_L=(+0.0727, +0.0697, +0.0015)  μ=(+2.0026, +1.9995, +0.0015)
  shell 3 (Co): Tr N=7.2489  μ_S=(-1.9222, -1.9223, -0.0000)  μ_L=(-0.0694, -0.0699, -0.0017)  μ=(-1.9917, -1.9922, -0.0018)
  shell 4 (Co): Tr N=7.2349  μ_S=(-1.9408, -1.9408, -0.0000)  μ_L=(-0.0663, -0.0685, -0.0003)  μ=(-2.0072, -2.0094, -0.0003)
  (the other shells' lines are left out)

Our DFT code, high-frequency dielectric tensor by linear response in HSE06, polymorph S486, and the hybrid's share of exact exchange
  2.843    0.012   -0.014
  0.012    2.853    0.032
 -0.014    0.032    2.985
3 / trace = 3 / 8.682 = 0.346
Our DFT code warned that the k-mesh looks too coarse for this response.

On the structure relaxed in r2SCAN+EpsX+D4, polymorph S486 (80 atoms, P1, 30.847 Å³ an atom). The gaps are between the points of a coarse k-mesh, and so are upper limits
method and order                E (eV)         gap (eV)  net moment (μB)  moments (μB)
r2SCAN+EpsX+D4, lowest order    -256518.45556  3.821     0.0              Co +2.74,+2.73,+2.68,-2.67,-2.74,-2.73,-2.68,+2.67
r2SCAN+EpsX+D4, parallel spins  -256518.44801  3.716     24.0             Co +2.74,+2.73,+2.68,+2.67,+2.74,+2.73,+2.68,+2.67
HSE06+D4, lowest order          -256116.35898  2.303     0.0              Co +2.67,+2.66,+2.60,-2.59,-2.67,-2.66,-2.60,+2.59

The lowest order's own cell after that relaxation, and its moments over 0.3 μB, polymorph S486
a =  -3.7339   6.4425   0.0352  (Å; length 7.446)
b = -10.8558  -6.4258   0.0478  (Å; length 12.615)
c =  -3.5511  -2.8190  26.2862  (Å; length 26.674)
element  fractional position   moment (μB)
Co       0.5075 0.7486 0.2366  +2.75
Co       0.4981 0.7896 0.1179  +2.73
Co       0.9763 0.8280 0.7122  +2.68
Co       0.0641 0.7493 0.5798  -2.67
Co       0.0075 0.2485 0.2366  -2.75
Co       0.9981 0.2896 0.1179  -2.73
Co       0.4763 0.3280 0.7122  -2.68
Co       0.5641 0.2493 0.5798  +2.67

Starting structure, polymorph S534, as r²SCAN+rVV10 relaxed it
atoms  volume (Å³ an atom)
40     30.195

Our DFT code, linear response in r²SCAN+U, polymorph S534, in a first state, with U in = Co 4.0 eV, cell repeated 1×1×1
Crystal: 40 atoms, lattice volume = 1207.793 Å³
Co (atom 24 and its equivalents): n₀ = 7.2450, χ₀ = -0.0759 eV⁻¹, χ = -0.0577 eV⁻¹, U = 4.165 eV
Co (atom 25 and its equivalents): n₀ = 7.2386, χ₀ = -0.0769 eV⁻¹, χ = -0.0582 eV⁻¹, U = 4.178 eV
Co (atom 26 and its equivalents): n₀ = 7.2509, χ₀ = -0.0816 eV⁻¹, χ = -0.0608 eV⁻¹, U = 4.173 eV
Co (atom 27 and its equivalents): n₀ = 7.2592, χ₀ = -0.0832 eV⁻¹, χ = -0.0617 eV⁻¹, U = 4.193 eV

Our DFT code, linear response in r²SCAN+U, polymorph S534, in the lowest state of the search below, with U in = Co 4.18 eV, cell repeated 1×1×1
Crystal: 40 atoms, lattice volume = 1207.793 Å³
Co (atom 24 and its equivalents): n₀ = 7.2430, χ₀ = -0.0755 eV⁻¹, χ = -0.0574 eV⁻¹, U = 4.179 eV
Co (atom 25 and its equivalents): n₀ = 7.2393, χ₀ = -0.0754 eV⁻¹, χ = -0.0574 eV⁻¹, U = 4.158 eV
Co (atom 26 and its equivalents): n₀ = 7.2461, χ₀ = -0.0794 eV⁻¹, χ = -0.0597 eV⁻¹, U = 4.163 eV
Co (atom 27 and its equivalents): n₀ = 7.2543, χ₀ = -0.0811 eV⁻¹, χ = -0.0605 eV⁻¹, U = 4.183 eV

U by element, polymorph S534. The U used comes from the state before the last search, as the mean over that element's sites, and the last column is how far it moves when recalculated in that search's lowest state
element  U used (eV)  from             change (eV)
Co       4.18         linear response  -0.01

Occupation-matrix control in r²SCAN+U, polymorph S534, Co with 7 electrons: 12 of 12 starts converged (the shell has 10 high-spin fillings), and the lowest 10 are listed
start                            above lowest (eV an ion)  gap (eV)  moments (μB)
↑ z2 xz yz x2-y2 xy, ↓ x2-y2 xy  0.0000                    1.20      Co |m| 2.61 to 2.69
↑ z2 xz yz x2-y2 xy, ↓ yz xy     0.0013                    1.20      Co |m| 2.61 to 2.69
↑ z2 xz yz x2-y2 xy, ↓ z2 xy     0.0036                    1.19      Co |m| 2.61 to 2.69
↑ z2 xz yz x2-y2 xy, ↓ z2 xz     0.4600                    1.02      Co |m| 2.64 to 2.73
↑ z2 xz yz x2-y2 xy, ↓ xz x2-y2  0.4600                    1.02      Co |m| 2.64 to 2.73
↑ z2 xz yz x2-y2 xy, ↓ z2 yz     0.4652                    0.96      Co |m| 2.64 to 2.73
↑ z2 xz yz x2-y2 xy, ↓ yz x2-y2  0.4652                    0.96      Co |m| 2.64 to 2.73
↑ z2 xz yz x2-y2 xy, ↓ xz yz     0.4927                    1.16      Co |m| 2.64 to 2.68
↑ z2 xz yz x2-y2 xy, ↓ xz xy     0.5818                    1.19      Co |m| 2.66 to 2.68
↑ z2 xz yz x2-y2 xy, ↓ z2 x2-y2  0.6695                    1.07      Co |m| 2.61 to 2.78

Our DFT code, U-ramping in r²SCAN+U, polymorph S534 (some columns)
ramp step   1: up U = 0.0000 eV  F+E_penalty+E_count = -128282.34017097 eV  (n_scf = 58, accepted)
ramp step   2: up U = 0.2500 eV  F+E_penalty+E_count = -128282.14457308 eV  (n_scf = 22, accepted)
ramp step   3: up U = 0.5000 eV  F+E_penalty+E_count = -128281.95364089 eV  (n_scf = 22, accepted)
ramp step   4: up U = 1.0000 eV  F+E_penalty+E_count = -128281.58498060 eV  (n_scf = 25, accepted)
ramp step   5: up U = 1.5000 eV  F+E_penalty+E_count = -128281.23296598 eV  (n_scf = 26, accepted)
ramp step   6: up U = 2.2500 eV  F+E_penalty+E_count = -128280.73429755 eV  (n_scf = 30, accepted)
ramp step   7: up U = 3.0000 eV  F+E_penalty+E_count = -128280.26886987 eV  (n_scf = 31, accepted)
ramp step   8: up U = 3.7500 eV  F+E_penalty+E_count = -128279.83476437 eV  (n_scf = 32, accepted)
ramp step   9: up U = 4.1800 eV  F+E_penalty+E_count = -128279.59931267 eV  (n_scf = 25, accepted)

The routes to the ground state at that U, polymorph S534. Each is named for its start, which the run is free to leave. The fillings tried have the nominal charge's count of electrons, or one within an electron of it. Where none of them beat the state that the search began with, an element's lowest filling is that state's
route                          E (eV)         gap (eV)  moments (μB)
lowest of all                  -128279.59931  1.203     Co +2.69,+2.68,+2.62,+2.61
each element's lowest filling  -128279.59931  1.204     Co +2.69,+2.68,+2.62,+2.61
Our code's search              -128279.59887  1.186     Co +2.69,-2.68,+2.62,-2.61
U-ramping                      -128279.59931  1.203     Co +2.69,+2.68,+2.62,+2.61

Unlike fillings after relaxation of the cell and atoms in r²SCAN+U+D4, polymorph S534. The spin orders are calculated on filling 1
state      atoms  volume (Å³ an atom)  space group  E (eV)         gap (eV)  moments (μB)
filling 1  40     31.117               P1           -128282.4184   1.293     Co +2.71,+2.70,+2.65,+2.64
filling 2  40     31.136               P1           -128282.41555  1.241     Co +2.72,+2.71,+2.65,+2.64
filling 3  40     30.924               P1           -128278.48878  1.253     Co +0.94,+0.94,+0.97,+0.91

The same in HSE06+D4, polymorph S534
state      E (eV)         gap (eV)  moments (μB)
filling 1  -128058.08078  1.87      Co +2.68,+2.67,+2.61,+2.60
filling 3  -128054.01728  1.715     Co +0.91,+0.90,+0.93,+0.90

The primitive cell to which the supercells and wavevectors below refer, and its spins, polymorph S534
a =   7.2725  -0.0022   0.0060  (Å; length 7.272)
b =   3.5912   6.4241   0.0033  (Å; length 7.360)
c =   2.8440   2.6274  26.6396  (Å; length 26.920)
element  fractional position   moment (μB)
Co       0.7483 0.7611 0.7637  +2.71
Co       0.7229 0.7136 0.8810  +2.70
Co       0.2720 0.1776 0.2832  +2.65
Co       0.0861 0.2777 0.4150  +2.64

Collinear spin orders in r²SCAN+U, polymorph S534: the lowest 14 of 34, each against parallel spins in its own supercell (rows of the matrix on the primitive cell)
supercell    spins     above parallel (meV a primitive cell)  gap (eV)
101/010/002  uududdud  -4.693                                 1.41
200/010/001  uuuddddu  -4.689                                 1.41
200/010/001  uududdud  -4.669                                 1.41
101/010/002  uuuddddu  -4.659                                 1.41
101/011/002  uuuddddu  -4.618                                 1.41
101/011/002  uududdud  -4.584                                 1.41
100/011/002  uududdud  -4.331                                 1.41
100/011/002  uuuddddu  -4.303                                 1.41
100/010/001  uudu      -4.250                                 1.29
100/010/002  uuuddddu  -4.243                                 1.29
100/010/001  uuud      -4.191                                 1.29
101/010/002  ududdudu  -3.948                                 1.41
101/010/002  udduduud  -3.928                                 1.41
101/011/002  udduduud  -3.871                                 1.41

The order that is called the lowest from here on, polymorph S534
uududdud in 101/010/002

Heisenberg fit, E = −Σ J s·s′ over pairs of unit spins within 12.0 Å, polymorph S534: 34 orders, rms energy 3.141 meV, rms miss of an order that is left out 0.041 meV
pair   distance (Å)  pairs a cell  J (meV)         error (meV)
Co–Co  3.12–3.12     1             0.361           0.005
Co–Co  3.70–3.70     1             -2.006          0.005
Co–Co  7.16–7.16     1             -0.011          0.007
Co–Co  7.27–7.27     4             -0.046          0.001
Co–Co  7.36–7.41     8             -0.015          0.001
Co–Co  7.59–7.59     1             -0.003          0.009
Co–Co  7.72–7.72     1             -0.064          0.008
Co–Co  7.90–7.93     2             -0.005          0.003
Co–Co  7.99–8.03     3             -0.006          0.003
Co–Co  8.05–8.05     1             -0.002          0.005
Co–Co  8.69–8.73     2             not determined
Co–Co  9.26–9.26     1             not determined
Co–Co  10.13–10.15   2             -0.001          0.003
Co–Co  10.38–10.38   1             -0.001          0.004
Co–Co  11.44–11.46   2             -0.003          0.003
Co–Co  11.70–11.70   1             -0.003          0.004

Our DFT code, HSE06, polymorph S534, the lowest order, run in supercell 101/010/002
Crystal: 80 atoms, lattice volume = 2489.335 Å³
Magnetization: 0.0000 μB (360.0000 up, 360.0000 down)
Absolute magnetization: 24.2991 μB (∫|ρ↑−ρ↓|, with the PAW one-centre terms)
E sigma→0 (E₀):  -256103.209793 eV

Our DFT code, HSE06, polymorph S534, a rival (uuuddddu in 101/010/002), run in supercell 101/010/002
Crystal: 80 atoms, lattice volume = 2489.335 Å³
Magnetization: 0.0000 μB (360.0000 up, 360.0000 down)
Absolute magnetization: 24.3020 μB (∫|ρ↑−ρ↓|, with the PAW one-centre terms)
E sigma→0 (E₀):  -256103.209762 eV

That rival above the lowest order, polymorph S534. It is the closest among the orders that fit one supercell with the lowest, kept their moments before the hybrid and differ from it in the fitted pairs' alignments. The hybrid's difference is rounded to a hundredth of a meV
functional  meV a primitive cell
r²SCAN+U    0.034
HSE06       0.020
other orders that lie below that rival in r²SCAN+U and weren't run in HSE06: 2, the nearest within 0.004 meV of the lowest

Classical Monte Carlo on the fitted couplings, without anisotropy, polymorph S534. Those that aren't determined keep the damped fit's own values. The order parameter m is the root of the spins' share in their strongest wavevector, and the other columns are the largest cell's. χ is from the net moment's mean square with nothing subtracted, so in a cell with a net moment it grows with the cell
T (K)  m, 512 spins  m, 1152 spins  m, 4096 spins  C (k_B a spin)  χ (μB/T a spin)  net moment / saturation  wavevector
0.175  0.508         0.608          0.456          1.31            0.647            0.004                    0.5 0 0.25
0.232  0.501         0.603          0.393          1.01            0.7              0.005                    0.5 0 0.25
0.308  0.498         0.507          0.407          1.15            0.698            0.005                    0.5 0 0
0.409  0.483         0.443          0.438          0.81            0.745            0.006                    0.5 0 0.25
0.542  0.410         0.361          0.291          1.16            0.653            0.007                    0.5 0 0.25
0.72   0.304         0.234          0.161          0.87            0.647            0.008                    0.5 0 0.25
0.956  0.231         0.174          0.106          0.80            0.58             0.008                    0.5 0 0.25

Peaks in that Monte Carlo, polymorph S534
spins  peak of m's variance (K)  maximum of smoothed C (K)  its height (k_B a spin)
512    0.67                      0.287                      1.13
1152   0.43                      0.216                      1.14
4096   0.21                      0.175 (the coldest run)    1.23
peak of m's variance for 8 sets of couplings drawn from the fit's errors, each cooled through half as many temperatures, 512 spins (K): 0.28, 0.2, 0.28, 0.24, 0.29, 0.57, 0.43, 0.42
their standard deviation (K): 0.12
m at the lowest temperature (0.175 K), from the smallest cell to the largest: 0.508, 0.608, 0.456
the largest cell's strongest wavevector at the 3 temperatures below the peak: 0.5 0 0.25 at 2; 0.5 0 0 at 1
its highest m there: 0.456, too low to establish an order with one wavevector
m stays large well above the peak of its variance, so that peak may lie below the temperature at which the order is lost

The lowest order after its own relaxation in r²SCAN+U+D4, polymorph S534. A supercell has its own k-mesh, so this energy doesn't compare with the primitive cell's
state         atoms  volume (Å³ an atom)  space group  E (eV)         gap (eV)  moments (μB)
lowest order  80     31.117               P1           -256564.80633  1.382     Co +2.71,+2.70,-2.65,+2.64,-2.71,-2.70,+2.65,-2.64



Our DFT code, the lowest of the runs with spin–orbit coupling, polymorph S534. Fully relativistic potentials give this energy a zero of its own.
  R²SCAN+U gives a shell that isn't half full too little orbital moment, in an f shell by several times, so its orbital and total
  moments here are unreliable
Magnetization: |M| = 0.0000 μB,  M = (+0.0000, +0.0000, -0.0000) μB
E sigma→0 (E₀):  -256132.313359 eV
--- Hubbard shell moments (per corrected site; Tr N in electrons; μ in μ_B) ---
  shell 0 (Co): Tr N=7.2296  μ_S=(-0.0000, +1.9447, +1.9447)  μ_L=(+0.0000, +0.0634, +0.0686)  μ=(+0.0000, +2.0081, +2.0134)
  shell 1 (Co): Tr N=7.2255  μ_S=(+0.0000, +1.9454, +1.9455)  μ_L=(-0.0001, +0.0700, +0.0680)  μ=(-0.0001, +2.0154, +2.0134)
  shell 2 (Co): Tr N=7.2304  μ_S=(-0.0000, -1.9365, -1.9364)  μ_L=(-0.0018, -0.0664, -0.0610)  μ=(-0.0018, -2.0029, -1.9974)
  shell 3 (Co): Tr N=7.2383  μ_S=(+0.0000, +1.9310, +1.9310)  μ_L=(+0.0003, +0.0713, +0.0689)  μ=(+0.0003, +2.0023, +1.9998)
  shell 4 (Co): Tr N=7.2296  μ_S=(+0.0000, -1.9447, -1.9447)  μ_L=(-0.0000, -0.0634, -0.0686)  μ=(-0.0000, -2.0081, -2.0134)
  (the other shells' lines are left out)

Our DFT code, high-frequency dielectric tensor by linear response in HSE06, polymorph S534, and the hybrid's share of exact exchange
  2.848    0.002    0.010
  0.002    2.867   -0.027
  0.010   -0.027    3.000
3 / trace = 3 / 8.716 = 0.344
Our DFT code warned that the k-mesh looks too coarse for this response.

On the structure relaxed in r2SCAN+EpsX+D4, polymorph S534 (80 atoms, P1, 30.746 Å³ an atom). The gaps are between the points of a coarse k-mesh, and so are upper limits
method and order                E (eV)         gap (eV)  net moment (μB)  moments (μB)
r2SCAN+EpsX+D4, lowest order    -256518.65016  3.731     0.0              Co +2.74,+2.73,-2.68,+2.67,-2.74,-2.73,+2.68,-2.67
r2SCAN+EpsX+D4, parallel spins  -256518.6424   3.659     24.0             Co +2.74,+2.73,+2.68,+2.67,+2.74,+2.73,+2.68,+2.67
HSE06+D4, lowest order          -256116.26873  2.236     0.0              Co +2.67,+2.66,-2.60,+2.59,-2.67,-2.66,+2.60,-2.59

The lowest order's own cell after that relaxation, and its moments over 0.3 μB, polymorph S534
a =   3.5760   6.4032   0.0027  (Å; length 7.334)
b = -10.9040   6.4057  -0.0094  (Å; length 12.646)
c =  -4.4082   2.6177  26.5219  (Å; length 27.013)
element  fractional position   moment (μB)
Co       0.0178 0.7438 0.7635  +2.74
Co       0.0162 0.6977 0.8806  +2.73
Co       0.9544 0.2222 0.2827  -2.68
Co       0.0274 0.2491 0.4147  +2.67
Co       0.5178 0.2438 0.7635  -2.74
Co       0.5162 0.1978 0.8806  -2.73
Co       0.4543 0.7222 0.2827  +2.68
Co       0.5274 0.7491 0.4147  -2.67
